# The filling of voids for S514: SrCuHg3Au2I12

Its self-consistent runs, the preliminary ones and those for corrections included. Energies and band edges depend on the cutoff and k-points, and different programs and functionals share no zero
| Program | Functional | Cutoff (eV) | Cell | Å³/atom | k-points | Energy (eV) | Pressure (GPa) | Largest force (eV/Å) |
| --- | --- | --- | --- | --- | --- | --- | --- | --- |
| VASP | r2scan+rvv10 (spin) | 500 | Sr1Cu1Hg3Au2I12 | 37.543 | 7 | −576.03071 |  | 0.0302 |
| VASP | r2scan+rvv10 | 600 | Sr1Cu1Hg3Au2I12 | 37.511 | 8 | −576.08653 | −0.001 | 0.0090 |
| VASP | r2scan+rvv10 (spin) | 500 | Sr1Cu2Hg3Au2I12 | 37.744 | 7 | −586.50444 |  | 0.9421 |
| VASP | r2scan+rvv10 | 600 | Sr1Cu2Hg3Au2I12 | 37.767 | 7 | −586.77199 | 0.038 | 0.0314 |
| VASP | r2scan+rvv10 (spin) | 500 | Sr1Cu2Hg3Au2I12 | 37.525 | 7 | −586.49409 |  | 0.6232 |
| VASP | r2scan+rvv10 | 600 | Sr1Cu2Hg3Au2I12 | 37.271 | 7 | −586.74373 | −0.020 | 0.0201 |
| VASP | r2scan+rvv10 (spin) | 500 | Sr1Cu2Hg3Au2I12 | 37.767 | 7 | −586.72460 |  | 0.0338 |
| VASP | r2scan+rvv10 | 600 | Sr1Cu2Hg3Au2I12 | 37.655 | 7 | −586.77378 | 0.001 | 0.0049 |
| VASP | r2scan+rvv10 | 600 | Sr1Cu2Hg3Au2I12 | 37.622 | 16 | −586.80279 | −0.002 | 0.0039 |
| VASP | r2scan+rvv10 (spin) | 500 | Au4I4 | 33.309 | 6 | −295.33720 |  | 0.1507 |
| VASP | r2scan+rvv10 | 600 | Au4I4 | 32.507 | 6 | −295.34032 | 0.026 | 0.0066 |
| VASP | r2scan+rvv10 | 600 | Au4I4 | 32.507 | 18 | −295.38504 | −0.119 | 0.0172 |
| VASP | r2scan+rvv10 (spin) | 500 | Cu3I4 | 29.843 | 4 | −130.52429 |  | 0.0013 |
| VASP | r2scan+rvv10 | 600 | Cu3I4 | 29.058 | 8 | −130.57113 | −0.020 | 0.0065 |
| VASP | r2scan+rvv10 (spin) | 500 | Cu3I4 | 29.058 | 10 | −130.52434 |  | 0.0029 |
| VASP | r2scan+rvv10 | 500 | Cu3I4 | 29.058 | 10 | −130.52428 |  | 0.0025 |
| VASP | r2scan+rvv10 (spin) | 500 | Cu3I4 | 29.058 | 18 | −130.52384 |  | 0.0033 |
| VASP | r2scan+rvv10 (spin) | 500 | Cu6I8 | 29.058 | 13 | −261.07778 |  | 0.0092 |
| VASP | r2scan+rvv10 | 500 | Cu3I4 | 29.058 | 14 | −130.53471 |  | 0.0089 |
| VASP | r2scan+rvv10 | 600 | Cu3I4 | 29.058 | 19 | −130.52754 | 0.071 | 0.0033 |
| VASP | r2scan+rvv10 (spin) | 500 | Hg2I4 | 42.155 | 9 | −196.68224 |  | 0.0675 |
| VASP | r2scan+rvv10 | 600 | Hg2I4 | 40.215 | 7 | −196.70059 | 0.029 | 0.0089 |
| VASP | r2scan+rvv10 | 600 | Hg2I4 | 40.231 | 7 | −196.70063 | 0.001 | 0.0014 |
| VASP | r2scan+rvv10 | 600 | Hg2I4 | 40.231 | 26 | −196.73687 | −0.087 | 0.0207 |
| VASP | r2scan+rvv10 (spin) | 500 | Sr4I8 | 43.413 | 6 | −296.23889 |  | 0.0494 |
| VASP | r2scan+rvv10 | 600 | Sr4I8 | 42.576 | 5 | −296.23438 | −0.005 | 0.0043 |
| VASP | r2scan+rvv10 | 600 | Sr4I8 | 42.576 | 15 | −296.26948 | −0.051 | 0.0083 |
| VASP | r2scan+rvv10 | 600 | Sr1Cu2Hg3Au2I12 | 37.622 | 10 | −586.79944 | −0.064 | 0.0060 |
